# Phonons of F2-1 in DFT: K5Mn5Se3Br9

Calculated with VASP (r²SCAN+rVV10) and phonopy.

## The displacements

| Run | Atom | Displacement (Å) | Energy above the undisplaced cell (meV) | Restoring force over displacement (eV/Å²) | Electronic steps |
| --- | --- | --- | --- | --- | --- |
| 1 | K 1 | 0.0200 −0.0000 0.0000 | 0.36 | 1.840 | 29 |
| 2 | K 1 | 0.0098 0.0174 0.0000 | 0.20 | 1.376 | 29 |
| 3 | K 1 | 0.0002 0.0043 0.0195 | 0.40 | 1.840 | 29 |
| 4 | K 4 | 0.0200 −0.0000 0.0000 | 0.47 | 2.385 | 29 |
| 5 | K 4 | 0.0098 0.0174 0.0000 | 0.42 | 2.178 | 31 |
| 6 | K 4 | 0.0002 0.0043 0.0195 | 0.52 | 1.377 | 29 |
| 7 | K 7 | 0.0200 −0.0000 0.0000 | 0.32 | 1.807 | 31 |
| 8 | K 7 | 0.0098 0.0174 0.0000 | 0.17 | 1.447 | 31 |
| 9 | K 7 | 0.0002 0.0043 0.0195 | 0.27 | 1.184 | 31 |
| 10 | K 10 | 0.0200 −0.0000 0.0000 | 0.62 | 3.138 | 31 |
| 11 | K 10 | 0.0098 0.0174 0.0000 | 0.55 | 2.485 | 29 |
| 12 | K 10 | 0.0002 0.0043 0.0195 | 0.31 | 2.074 | 31 |
| 13 | K 13 | 0.0200 −0.0000 0.0000 | 0.55 | 2.835 | 31 |
| 14 | K 13 | 0.0098 0.0174 0.0000 | 0.48 | 2.054 | 31 |
| 15 | K 13 | 0.0002 0.0043 0.0195 | 0.48 | 2.225 | 28 |
| 16 | Mn 16 | 0.0200 −0.0000 0.0000 | 0.56 | 2.486 | 29 |
| 17 | Mn 16 | 0.0098 0.0174 0.0000 | 0.76 | 3.488 | 29 |
| 18 | Mn 16 | 0.0002 0.0043 0.0195 | 1.16 | 4.963 | 29 |
| 19 | Mn 19 | 0.0200 −0.0000 0.0000 | 1.44 | 6.412 | 31 |
| 20 | Mn 19 | 0.0098 0.0174 0.0000 | 1.43 | 6.588 | 31 |
| 21 | Mn 19 | 0.0002 0.0043 0.0195 | 0.90 | 4.709 | 31 |
| 22 | Mn 22 | 0.0200 −0.0000 0.0000 | 1.25 | 6.355 | 29 |
| 23 | Mn 22 | 0.0098 0.0174 0.0000 | 1.16 | 5.697 | 29 |
| 24 | Mn 22 | 0.0002 0.0043 0.0195 | 1.20 | 6.032 | 31 |
| 25 | Mn 25 | 0.0200 −0.0000 0.0000 | 0.50 | 3.019 | 31 |
| 26 | Mn 25 | 0.0098 0.0174 0.0000 | 0.70 | 4.128 | 31 |
| 27 | Mn 25 | 0.0002 0.0043 0.0195 | 0.77 | 5.060 | 29 |
| 28 | Mn 28 | 0.0200 −0.0000 0.0000 | 1.01 | 5.355 | 29 |
| 29 | Mn 28 | 0.0098 0.0174 0.0000 | 1.27 | 6.007 | 29 |
| 30 | Mn 28 | 0.0002 0.0043 0.0195 | 0.99 | 3.992 | 29 |
| 31 | Se 31 | 0.0200 −0.0000 0.0000 | 1.51 | 7.561 | 29 |
| 32 | Se 31 | 0.0098 0.0174 0.0000 | 1.25 | 6.526 | 31 |
| 33 | Se 31 | 0.0002 0.0043 0.0195 | 0.86 | 3.963 | 29 |
| 34 | Se 34 | 0.0200 −0.0000 0.0000 | 1.63 | 8.184 | 28 |
| 35 | Se 34 | 0.0098 0.0174 0.0000 | 1.09 | 5.397 | 29 |
| 36 | Se 34 | 0.0002 0.0043 0.0195 | 1.51 | 6.742 | 31 |
| 37 | Se 37 | 0.0200 −0.0000 0.0000 | 1.30 | 6.552 | 29 |
| 38 | Se 37 | 0.0098 0.0174 0.0000 | 1.33 | 5.793 | 29 |
| 39 | Se 37 | 0.0002 0.0043 0.0195 | 0.81 | 3.703 | 28 |
| 40 | Br 40 | 0.0200 −0.0000 0.0000 | 0.49 | 2.491 | 29 |
| 41 | Br 40 | 0.0098 0.0174 0.0000 | 0.58 | 3.221 | 31 |
| 42 | Br 40 | 0.0002 0.0043 0.0195 | 0.51 | 2.936 | 28 |
| 43 | Br 43 | 0.0200 −0.0000 0.0000 | 0.37 | 1.767 | 29 |
| 44 | Br 43 | 0.0098 0.0174 0.0000 | 0.56 | 2.761 | 29 |
| 45 | Br 43 | 0.0002 0.0043 0.0195 | 0.95 | 5.109 | 29 |
| 46 | Br 46 | 0.0200 −0.0000 0.0000 | 0.34 | 1.781 | 31 |
| 47 | Br 46 | 0.0098 0.0174 0.0000 | 0.63 | 2.887 | 29 |
| 48 | Br 46 | 0.0002 0.0043 0.0195 | 1.11 | 5.108 | 29 |
| 49 | Br 49 | 0.0200 −0.0000 0.0000 | 0.71 | 3.409 | 29 |
| 50 | Br 49 | 0.0098 0.0174 0.0000 | 0.48 | 2.412 | 31 |
| 51 | Br 49 | 0.0002 0.0043 0.0195 | 0.37 | 1.994 | 29 |
| 52 | Br 52 | 0.0200 −0.0000 0.0000 | 0.47 | 2.653 | 31 |
| 53 | Br 52 | 0.0098 0.0174 0.0000 | 0.56 | 3.158 | 29 |
| 54 | Br 52 | 0.0002 0.0043 0.0195 | 0.49 | 2.208 | 29 |
| 55 | Br 55 | 0.0200 −0.0000 0.0000 | 0.45 | 2.280 | 31 |
| 56 | Br 55 | 0.0098 0.0174 0.0000 | 0.40 | 3.450 | 31 |
| 57 | Br 55 | 0.0002 0.0043 0.0195 | 0.93 | 4.787 | 29 |
| 58 | Br 58 | 0.0200 −0.0000 0.0000 | 0.34 | 1.634 | 31 |
| 59 | Br 58 | 0.0098 0.0174 0.0000 | 0.86 | 3.918 | 29 |
| 60 | Br 58 | 0.0002 0.0043 0.0195 | 0.51 | 2.510 | 29 |
| 61 | Br 61 | 0.0200 −0.0000 0.0000 | 0.55 | 2.756 | 29 |
| 62 | Br 61 | 0.0098 0.0174 0.0000 | 0.86 | 3.456 | 31 |
| 63 | Br 61 | 0.0002 0.0043 0.0195 | 0.30 | 3.973 | 31 |
| 64 | Br 64 | 0.0200 −0.0000 0.0000 | 0.37 | 1.883 | 31 |
| 65 | Br 64 | 0.0098 0.0174 0.0000 | 0.65 | 3.774 | 29 |
| 66 | Br 64 | 0.0002 0.0043 0.0195 | 0.85 | 4.383 | 29 |
| 67 | K 1 | −0.0200 0.0000 −0.0000 | 0.37 | 1.843 | 28 |
| 68 | K 1 | −0.0098 −0.0174 −0.0000 | 0.34 | 1.400 | 29 |
| 69 | K 1 | −0.0002 −0.0043 −0.0195 | 0.33 | 1.882 | 29 |
| 70 | K 4 | −0.0200 0.0000 −0.0000 | 0.48 | 2.384 | 31 |
| 71 | K 4 | −0.0098 −0.0174 −0.0000 | 0.46 | 2.208 | 29 |
| 72 | K 4 | −0.0002 −0.0043 −0.0195 | 0.02 | 1.393 | 29 |
| 73 | K 7 | −0.0200 0.0000 −0.0000 | 0.39 | 1.800 | 29 |
| 74 | K 7 | −0.0098 −0.0174 −0.0000 | 0.41 | 1.471 | 29 |
| 75 | K 7 | −0.0002 −0.0043 −0.0195 | 0.20 | 1.203 | 31 |
| 76 | K 10 | −0.0200 0.0000 −0.0000 | 0.63 | 3.134 | 29 |
| 77 | K 10 | −0.0098 −0.0174 −0.0000 | 0.44 | 2.482 | 29 |
| 78 | K 10 | −0.0002 −0.0043 −0.0195 | 0.50 | 2.056 | 31 |
| 79 | K 13 | −0.0200 0.0000 −0.0000 | 0.57 | 2.834 | 29 |
| 80 | K 13 | −0.0098 −0.0174 −0.0000 | 0.34 | 2.058 | 29 |
| 81 | K 13 | −0.0002 −0.0043 −0.0195 | 0.38 | 2.156 | 31 |
| 82 | Mn 16 | −0.0200 0.0000 −0.0000 | 0.44 | 2.768 | 28 |
| 83 | Mn 16 | −0.0098 −0.0174 −0.0000 | 0.62 | 3.429 | 31 |
| 84 | Mn 16 | −0.0002 −0.0043 −0.0195 | 1.00 | 6.009 | 30 |
| 85 | Mn 19 | −0.0200 0.0000 −0.0000 | 1.19 | 6.480 | 28 |
| 86 | Mn 19 | −0.0098 −0.0174 −0.0000 | 1.29 | 6.876 | 29 |
| 87 | Mn 19 | −0.0002 −0.0043 −0.0195 | 1.04 | 5.412 | 29 |
| 88 | Mn 22 | −0.0200 0.0000 −0.0000 | 1.27 | 6.259 | 31 |
| 89 | Mn 22 | −0.0098 −0.0174 −0.0000 | 1.00 | 4.954 | 31 |
| 90 | Mn 22 | −0.0002 −0.0043 −0.0195 | 1.33 | 6.226 | 31 |
| 91 | Mn 25 | −0.0200 0.0000 −0.0000 | 0.63 | 3.006 | 28 |
| 92 | Mn 25 | −0.0098 −0.0174 −0.0000 | 1.04 | 4.510 | 27 |
| 93 | Mn 25 | −0.0002 −0.0043 −0.0195 | 1.05 | 4.180 | 29 |
| 94 | Mn 28 | −0.0200 0.0000 −0.0000 | 1.10 | 5.186 | 29 |
| 95 | Mn 28 | −0.0098 −0.0174 −0.0000 | 1.06 | 5.567 | 29 |
| 96 | Mn 28 | −0.0002 −0.0043 −0.0195 | 0.60 | 4.334 | 31 |
| 97 | Se 31 | −0.0200 0.0000 −0.0000 | 1.50 | 7.549 | 29 |
| 98 | Se 31 | −0.0098 −0.0174 −0.0000 | 1.38 | 6.654 | 29 |
| 99 | Se 31 | −0.0002 −0.0043 −0.0195 | 0.69 | 3.864 | 29 |
| 100 | Se 34 | −0.0200 0.0000 −0.0000 | 1.64 | 8.171 | 29 |
| 101 | Se 34 | −0.0098 −0.0174 −0.0000 | 1.05 | 5.371 | 29 |
| 102 | Se 34 | −0.0002 −0.0043 −0.0195 | 1.15 | 6.566 | 29 |
| 103 | Se 37 | −0.0200 0.0000 −0.0000 | 1.30 | 6.515 | 31 |
| 104 | Se 37 | −0.0098 −0.0174 −0.0000 | 0.98 | 5.833 | 31 |
| 105 | Se 37 | −0.0002 −0.0043 −0.0195 | 0.65 | 3.634 | 31 |
| 106 | Br 40 | −0.0200 0.0000 −0.0000 | 0.50 | 2.490 | 29 |
| 107 | Br 40 | −0.0098 −0.0174 −0.0000 | 0.72 | 3.285 | 28 |
| 108 | Br 40 | −0.0002 −0.0043 −0.0195 | 0.67 | 3.029 | 29 |
| 109 | Br 43 | −0.0200 0.0000 −0.0000 | 0.33 | 1.767 | 31 |
| 110 | Br 43 | −0.0098 −0.0174 −0.0000 | 0.54 | 2.780 | 31 |
| 111 | Br 43 | −0.0002 −0.0043 −0.0195 | 1.11 | 5.237 | 29 |
| 112 | Br 46 | −0.0200 0.0000 −0.0000 | 0.37 | 1.780 | 31 |
| 113 | Br 46 | −0.0098 −0.0174 −0.0000 | 0.51 | 2.871 | 31 |
| 114 | Br 46 | −0.0002 −0.0043 −0.0195 | 0.95 | 5.192 | 31 |
| 115 | Br 49 | −0.0200 0.0000 −0.0000 | 0.63 | 3.373 | 29 |
| 116 | Br 49 | −0.0098 −0.0174 −0.0000 | 0.48 | 2.437 | 31 |
| 117 | Br 49 | −0.0002 −0.0043 −0.0195 | 0.41 | 1.976 | 29 |
| 118 | Br 52 | −0.0200 0.0000 −0.0000 | 0.57 | 2.653 | 29 |
| 119 | Br 52 | −0.0098 −0.0174 −0.0000 | 0.69 | 3.156 | 29 |
| 120 | Br 52 | −0.0002 −0.0043 −0.0195 | 0.39 | 2.254 | 31 |
| 121 | Br 55 | −0.0200 0.0000 −0.0000 | 0.47 | 2.281 | 31 |
| 122 | Br 55 | −0.0098 −0.0174 −0.0000 | 0.96 | 3.326 | 29 |
| 123 | Br 55 | −0.0002 −0.0043 −0.0195 | 0.97 | 4.736 | 29 |
| 124 | Br 58 | −0.0200 0.0000 −0.0000 | 0.31 | 1.625 | 29 |
| 125 | Br 58 | −0.0098 −0.0174 −0.0000 | 0.71 | 3.962 | 29 |
| 126 | Br 58 | −0.0002 −0.0043 −0.0195 | 0.48 | 2.539 | 29 |
| 127 | Br 61 | −0.0200 0.0000 −0.0000 | 0.54 | 2.768 | 31 |
| 128 | Br 61 | −0.0098 −0.0174 −0.0000 | 0.53 | 3.566 | 29 |
| 129 | Br 61 | −0.0002 −0.0043 −0.0195 | 1.30 | 4.113 | 29 |
| 130 | Br 64 | −0.0200 0.0000 −0.0000 | 0.37 | 1.874 | 31 |
| 131 | Br 64 | −0.0098 −0.0174 −0.0000 | 0.83 | 3.681 | 29 |
| 132 | Br 64 | −0.0002 −0.0043 −0.0195 | 0.88 | 4.329 | 31 |

## The run that the report quotes

```
DAV:  22    -0.937292054914E+03   -0.12540E-03   -0.11588E-03  2928   0.167E-01    0.867E-02
DAV:  23    -0.937292013872E+03    0.41042E-04   -0.15292E-04  2856   0.103E-01    0.544E-02
DAV:  24    -0.937291934164E+03    0.79708E-04   -0.12776E-04  2832   0.106E-01    0.148E-02
DAV:  25    -0.937291904729E+03    0.29436E-04   -0.13640E-04  2816   0.661E-02    0.149E-02
DAV:  26    -0.937291906354E+03   -0.16248E-05   -0.26753E-05  2264   0.320E-02    0.920E-03
DAV:  27    -0.937291902629E+03    0.37247E-05   -0.52048E-06  1560   0.297E-02    0.569E-03
DAV:  28    -0.937291903948E+03   -0.13190E-05   -0.19243E-05  1832   0.223E-02
   1 F= -.93729190E+03 E0= -.93729190E+03  d E =-.899529E-75  mag=    75.0004
```

```
  FREE ENERGIE OF THE ION-ELECTRON SYSTEM (eV)
  ---------------------------------------------------
  free  energy   TOTEN  =      -937.29190395 eV

  energy  without entropy=     -937.29190395  energy(sigma->0) =     -937.29190395
 POSITION                                       TOTAL-FORCE (eV/Angst)
 -----------------------------------------------------------------------------------
     16.24391      8.50211      5.09901         0.002101      0.004240      0.001089
      7.93411      8.50624      5.09575        -0.000555      0.004190      0.001793
     12.08901      8.50417      5.09738        -0.000569      0.004224      0.000364
      1.71099      0.33902      1.09368         0.000418     -0.001021     -0.012265
      5.86589      0.33696      1.09531         0.000414     -0.000431     -0.012377
     10.02079      0.33489      1.09694         0.000261     -0.000701     -0.012305
     16.23109     12.40991      8.44514         0.003377      0.004632     -0.002638
      7.92129     12.41404      8.44188         0.001284      0.003613     -0.002434
     12.07619     12.41198      8.44351         0.001255      0.005506     -0.002858
     14.22157      5.72235     11.16209         0.009219      0.004961      0.000946
      5.91177      5.72648     11.15883         0.007775     -0.008496      0.006924
     10.06667      5.72442     11.16046        -0.001076     -0.002661      0.004359
     14.18832      4.25323      4.15779         0.000701     -0.004778      0.000948
      5.87852      4.25736      4.15453         0.000788     -0.003989      0.001274
     10.03342      4.25530      4.15616         0.000200     -0.004345      0.001079
     16.07974      9.73434     11.90591         0.004157     -0.009901     -0.011095
      7.76994      9.73847     11.90265        -0.000299     -0.007285     -0.010015
     11.92484      9.73640     11.90428        -0.004151     -0.001622     -0.006037
      3.80101      5.06301      7.50415        -0.002285     -0.000527      0.001926
      7.95591      5.06094      7.50578        -0.009779      0.001383      0.000847
     12.11081      5.05888      7.50741        -0.005058     -0.000429      0.001492
     14.17876      8.30155      8.62969         0.051508     -0.007941      0.034861
      5.86896      8.30568      8.62643         0.053233      0.004834     -0.030976
     10.02386      8.30361      8.62806        -0.006769     -0.000086      0.004097
     14.15770      7.25264      1.02545         0.003129      0.005640      0.011474
      5.84790      7.25677      1.02219         0.005785      0.003309      0.009097
     10.00280      7.25471      1.02382        -0.001002      0.008452      0.009440
      3.82296      3.87584      0.15595         0.006007     -0.002476     -0.009043
      7.97786      3.87377      0.15758        -0.001850     -0.002074     -0.007635
     12.13276      3.87171      0.15921        -0.000024     -0.004124     -0.006536
     14.18766      6.37465      6.87504         0.000203      0.006510     -0.002138
      5.87786      6.37878      6.87178         0.000904     -0.001362     -0.010664
     10.03276      6.37671      6.87341         0.001383      0.002385     -0.006317
      3.81106      7.99668     10.05831        -0.163053     -0.001162      0.002039
      7.94596      7.99463     10.05993         0.013960     -0.001923     -0.007094
     12.10086      7.99256     10.06156         0.014166     -0.002507     -0.006817
     14.33803      8.32409     13.79177         0.001335     -0.009169     -0.009317
      6.02823      8.32822     13.78851         0.001154     -0.009473     -0.002516
     10.18313      8.32616     13.79014         0.001975     -0.009285     -0.005537
     14.15413      9.34281      2.63836         0.000051      0.005826      0.006343
      5.84433      9.34694      2.63511         0.000103      0.005844      0.005869
      9.99923      9.34488      2.63673         0.000534      0.005941      0.006117
      3.82113      3.78629      9.66982        -0.001961     -0.002046      0.005290
      7.97603      3.78423      9.67145        -0.000740     -0.002716      0.005066
     12.13093      3.78216      9.67308        -0.000804     -0.000618      0.004942
      3.81260      2.57279      2.34588         0.000386     -0.004450     -0.000396
      7.96750      2.57072      2.34751         0.000916     -0.004623     -0.000228
     12.12240      2.56866      2.34914         0.000888     -0.004262     -0.000641
      5.78383     11.13443     10.91720         0.000038      0.012361      0.001220
      9.93873     11.13237     10.91883        -0.002052      0.004466     -0.001528
     14.09363     11.13030     10.92046        -0.000020     -0.002342     -0.003959
      3.79426      6.25071      2.58060         0.001367      0.001851     -0.002640
      7.94916      6.24864      2.58223         0.003005      0.001956     -0.002432
     12.10406      6.24658      2.58385         0.002644      0.001779     -0.002696
      3.87140      4.75352     13.33108        -0.000176      0.012758     -0.004694
      8.02630      4.75146     13.33271         0.000963      0.012649     -0.004345
     12.18120      4.74939     13.33434         0.000934      0.013172     -0.005215
     14.16525     10.24290      6.99848         0.000728     -0.004617      0.003006
      5.85545     10.24703      6.99522         0.000646      0.000883     -0.004386
     10.01035     10.24497      6.99685         0.000687     -0.001762     -0.000811
     16.31733     11.47031     13.97016        -0.000309     -0.007695      0.027071
      8.00753     11.47444     13.96690         0.000909     -0.007542      0.027412
     12.16243     11.47237     13.96853         0.001077     -0.007807      0.026663
      3.79616      2.90407      6.13964        -0.000410      0.001425     -0.000913
      7.95106      2.90201      6.14127         0.000259      0.000682     -0.000908
     12.10596      2.89994      6.14290         0.000112      0.002773     -0.000641
 -----------------------------------------------------------------------------------
    total drift:                               -0.000037      0.006195     -0.030880
```

## Frequencies at the wave vectors that the supercell holds, in THz

(0.333, −0.333, 0.000): 1.04 1.12 1.31 1.39 1.46 1.52 1.53 1.60 1.66 1.69 1.74 1.87 1.93 1.95 2.01 2.05 2.09 2.19 2.22 2.32 2.38 2.44 2.49 2.52 2.59 2.72 2.81 2.88 2.92 2.94 3.02 3.14 3.16 3.26 3.28 3.37 3.44 3.58 3.62 3.65 3.77 3.79 3.85 4.01 4.09 4.19 4.27 4.40 4.51 4.54 4.62 4.73 4.87 4.93 5.08 5.23 5.42 5.65 5.69 6.08 6.40 6.50 6.58 6.64 6.93 6.96

Further known sources of error: the phonons' missing dipole–dipole term.
